# Thermal conductivity of the lattice: TbPrHf2F14, polymorph S71

The nominal charges in TbPrHf2F14 are Tb +3, Pr +3, Hf +4 and F -1.

Thermal conductivity of the lattice of polymorph S71, from three-phonon and isotope scattering in the learned potential (phono3py, relaxation times, with the terms between branches)
| T (K) | Mean over directions (W/(m K)) | Share from coherence between branches |
| --- | --- | --- |
| 100 | 2.95 | 7% |
| 200 | 1.66 | 25% |
| 300 | 1.33 | 38% |
| 600 | 1.03 | 60% |
| 900 | 0.944 | 71% |

At 300 K, in W/(m K)
| Mean | Error bar | Along a | Along b | Along c | Mean with 30 nm grains |
| --- | --- | --- | --- | --- | --- |
| 1.3 | ±0.3 | 1.48 | 1.30 | 1.19 | 1.11 |

Sources of the error bar of S71, added in quadrature
| Source | Arithmetic | Change (W/(m K)) |
| --- | --- | --- |
| Mesh, carried on to an endless one | (1.329 − 1.230)/(∛(144/54) − 1) | 0.256 |
| Range of the constants | 1.165 − 1.230 | −0.065 |

Diffusivity κ/C and effusivity √(κC) of S71, from the mean conductivity and the harmonic heat capacity
| T (K) | κ (W/(m K)) | C (MJ/(m³ K)) | Diffusivity (mm²/s) | Effusivity (W √s/(m² K)) |
| --- | --- | --- | --- | --- |
| 100 | 2.95 | 1.28 | 2.30 | 1940 |
| 300 | 1.33 | 2.52 | 0.527 | 1830 |
| 600 | 1.03 | 2.84 | 0.364 | 1710 |

The modes of S71 at 300 K, with medians weighted by the heat carried as particles
| Median frequency (THz) | Speed (km/s) | Lifetime (ps) | Mean free path (nm) |
| --- | --- | --- | --- |
| 1.3 | 2.26 | 4.1 | 9.1 |

Anharmonicity of S71
| T (K) | Width ÷ frequency, capped at 100%, mean by heat capacity | Heat capacity in overdamped modes | Anharmonic share of the rms force |
| --- | --- | --- | --- |
| 100 | 1.2% | 0.0% | 18% |
| 300 | 3.9% | 0.0% | 25% |
| 600 | 7.8% | 0.0% | 37% |

Limits and warnings
The bar is the mean's alone, and covers the mesh and the range of the third-order constants, but those constants weren't tested against DFT for S71. It doesn't cover the harmonic supercell's size, four-phonon scattering, the shift of frequencies with temperature or defects, which may matter more.
No separate long-range electric term is added to the phonons, so the splitting of longitudinal from transverse optical modes is missing at Γ and rough near it.
The values are for a perfect crystal, and assume that the phase survives at each temperature.

Wall time and hardware
The test of anharmonicity, the third-order constants and phono3py's three runs, in the learned potential, for S71 (36 atoms in the cell): 855 s on one H100 and 20 CPU cores, both shared with up to five other calculations.


The mesh misses the longest sound waves, which its part of the bar doesn't cover. In other structures that left the conductivity
  too low as a rule, most of all when cold. The Lorentzian lines also overstate the terms between branches, by up to 2% of the
  mean at 300 K in a rough test with damped oscillators, and by more when hot.